# Valence photoemission: Dy3Au4F13, polymorph S1 (part 1 of 2)

The nominal charges in Dy3Au4F13 are Dy +3, Au +1 and F -1.

An X-ray ejects a valence electron from close to a nucleus, where its orbital is much as in the free atom. So the spectrum is the density of filled states, with each element's s, p, d and f parts weighted by that atomic shell's cross-section: I(E) = Σ (σ/s) × D(E), with s the share that is explained below. The weights fall at different rates as the photons harden, so two photon energies tell the orbitals apart.

The states are from r²SCAN, at a cutoff of 500 eV, on the structure that r²SCAN+rVV10 relaxed, and are repeated in LAK, a meta-GGA of another design, for an error bar. Their energies are Kohn–Sham levels, which put localised bands at too small a binding energy. Spin–orbit splitting, satellites, lifetimes and the angle of emission are left out. Spectra are broadened to 0.6 eV at half height.

A cross-section is for a whole electron, while D(E) counts only the part of each state that lies inside the atoms' spheres. So each cross-section is divided by the share of the free atom's orbital that lies inside the same sphere. That is rough where the share is small, as for a cation's empty outer shells.

Nothing bound by more than 34 eV is shown. The line of Dy 4f is missing too, since that shell is frozen, though it would lie among these bands and could be the tallest.

Polymorph S1 has the space group Pm and 40 atoms in its cell. Taken as metals: Au. Within 0.1 Å S1 has the symmetry Ama2, so small splittings between sites which that makes alike may be left over from the relaxation. The 4f shell of Dy is frozen in the core, without spin.

They made up the lowest mixture of competing phases at 0 K in the learned potential of the structure search. DFT may favour another mixture, so a sample that split could hold other phases, with other spectra.

The cross-sections are calculated for free atoms in their ground configurations, in the Hartree–Fock–Slater model, without relativity. For each electron of a shell l they are σ = (4π²αω/3)[l R(l − 1)² + (l + 1) R(l + 1)²]/(2l + 1), with R the radial dipole integral to the continuum. Each orbital is given the cross-section of the element's outermost shell of that kind. Where the filled s or p shell beneath is in the valence too, states within 6 eV of that deep band's peak are given the deep shell's cross-section instead. A d or f part with no such shell in the valence is mostly the neighbours' tails, and gets no weight.

| Shell | Level in the free atom (eV) | Barns per electron at 1.5 keV | Barns per electron at 6 keV | Radius set for the sphere (Å) | Share inside it |
| --- | --- | --- | --- | --- | --- |
| F 2s | -35.9 | 1400 | 29.8 | 0.85 | 0.908 |
| F 2p | -17.0 | 126 | 0.679 | 0.85 | 0.846 |
| Dy 6s | -5.0 | 167 | 12.3 | 1.45 | 0.133 |
| Dy 6p | -2.9 | 72.3 | 4.29 | 1.45 | 0.0329 |
| Dy 5p | -28.9 | 1870 | 111 | 1.45 | 0.968 |
| Dy 5d | -4.3 | 709 | 17.2 | 1.45 | 0.621 |
| Au 6s | -6.5 | 273 | 21.2 | 1.36 | 0.304 |
| Au 6p | -3.3 | 84.4 | 5.98 | 1.36 | 0.0732 |
| Au 5d | -12.6 | 2590 | 94.9 | 1.36 | 0.938 |

## Dy3Au4F13, polymorph S1

In r²SCAN, on a 6×4×2 mesh, the highest filled level is at 1.8362 eV. The settings and the last cycles are below, and then, as a sample of VASP's projections, those of the highest filled band at the first k-point. The atoms are 26 F, 6 Dy, 8 Au, in that order.

```
ENCUT = 500
ISMEAR = 0
SIGMA = 0.03
METAGGA = R2SCAN
LORBIT = 1
RWIGS = 0.85 1.45 1.36

       N       E                     dE             d eps       ncg     rms          rms(c)
DAV:   7    -0.790943892319E+03    0.56794E-04   -0.10988E-04  9280   0.111E-01    0.148E-01
DAV:   8    -0.790943893163E+03   -0.84361E-06   -0.34981E-04 13832   0.820E-02
   1 F= -.79094389E+03 E0= -.79094378E+03  d E =-.219292E-03

band   194 # energy    1.83618924 # occ.  1.95073143
ion      s     py     pz     px    dxy    dyz    dz2    dxz  x2-y2  fy3x2   fxyz   fyz2    fz3   fxz2   fzx2    fx3    tot
    1  0.000  0.000  0.000  0.000  0.000  0.000  0.000  0.000  0.000  0.000  0.000  0.000  0.000  0.000  0.000  0.000  0.000
    2  0.000  0.000  0.000  0.000  0.000  0.000  0.000  0.000  0.000  0.000  0.000  0.000  0.000  0.000  0.000  0.000  0.000
    3  0.000  0.000  0.000  0.000  0.000  0.000  0.000  0.000  0.000  0.000  0.000  0.000  0.000  0.000  0.000  0.000  0.000
    4  0.000  0.000  0.000  0.000  0.000  0.000  0.000  0.000  0.000  0.000  0.000  0.000  0.000  0.000  0.000  0.000  0.000
    5  0.000  0.000  0.000  0.000  0.000  0.000  0.000  0.000  0.000  0.000  0.000  0.000  0.000  0.000  0.000  0.000  0.000
    6  0.000  0.000  0.000  0.000  0.000  0.000  0.000  0.000  0.000  0.000  0.000  0.000  0.000  0.000  0.000  0.000  0.000
    7  0.000  0.000  0.000  0.000  0.000  0.000  0.000  0.000  0.000  0.000  0.000  0.000  0.000  0.000  0.000  0.000  0.000
    8  0.000  0.000  0.000  0.000  0.000  0.000  0.000  0.000  0.000  0.000  0.000  0.000  0.000  0.000  0.000  0.000  0.000
    9  0.000  0.000  0.000  0.000  0.000  0.000  0.000  0.000  0.000  0.000  0.000  0.000  0.000  0.000  0.000  0.000  0.000
   10  0.000  0.000  0.000  0.000  0.000  0.000  0.000  0.000  0.000  0.000  0.000  0.000  0.000  0.000  0.000  0.000  0.000
   11  0.000  0.000  0.000  0.000  0.000  0.000  0.000  0.000  0.000  0.000  0.000  0.000  0.000  0.000  0.000  0.000  0.000
   12  0.000  0.000  0.000  0.000  0.000  0.000  0.000  0.000  0.000  0.000  0.000  0.000  0.000  0.000  0.000  0.000  0.000
   13  0.000  0.000  0.000  0.000  0.000  0.000  0.000  0.000  0.000  0.000  0.000  0.000  0.000  0.000  0.000  0.000  0.000
   14  0.000  0.000  0.000  0.000  0.000  0.000  0.000  0.000  0.000  0.000  0.000  0.000  0.000  0.000  0.000  0.000  0.000
   15  0.000  0.000  0.000  0.000  0.000  0.000  0.000  0.000  0.000  0.000  0.000  0.000  0.000  0.000  0.000  0.000  0.000
   16  0.000  0.000  0.000  0.000  0.000  0.000  0.000  0.000  0.000  0.000  0.000  0.000  0.000  0.000  0.000  0.000  0.000
   17  0.000  0.000  0.000  0.000  0.000  0.000  0.000  0.000  0.000  0.000  0.000  0.000  0.000  0.000  0.000  0.000  0.000
   18  0.000  0.000  0.000  0.000  0.000  0.000  0.000  0.000  0.000  0.000  0.000  0.000  0.000  0.000  0.000  0.000  0.000
   19  0.000  0.000  0.000  0.000  0.000  0.000  0.000  0.000  0.000  0.000  0.000  0.000  0.000  0.000  0.000  0.000  0.000
   20  0.000  0.000  0.000  0.000  0.000  0.000  0.000  0.000  0.000  0.000  0.000  0.000  0.000  0.000  0.000  0.000  0.000
   21  0.000  0.000  0.000  0.000  0.000  0.000  0.000  0.000  0.000  0.000  0.000  0.000  0.000  0.000  0.000  0.000  0.000
   22  0.000  0.000  0.000  0.000  0.000  0.000  0.000  0.000  0.000  0.000  0.000  0.000  0.000  0.000  0.000  0.000  0.000
   23  0.000  0.000  0.000  0.000  0.000  0.000  0.000  0.000  0.000  0.000  0.000  0.000  0.000  0.000  0.000  0.000  0.000
   24  0.000  0.000  0.000  0.000  0.000  0.000  0.000  0.000  0.000  0.000  0.000  0.000  0.000  0.000  0.000  0.000  0.000
   25  0.000  0.000  0.000  0.000  0.000  0.000  0.000  0.000  0.000  0.000  0.000  0.000  0.000  0.000  0.000  0.000  0.000
   26  0.000  0.000  0.000  0.000  0.000  0.000  0.000  0.000  0.000  0.000  0.000  0.000  0.000  0.000  0.000  0.000  0.000
   27  0.000  0.000  0.000  0.000  0.000  0.000  0.000  0.000  0.000  0.000  0.000  0.000  0.000  0.000  0.000  0.000  0.000
   28  0.000  0.000  0.000  0.000  0.000  0.000  0.000  0.000  0.000  0.000  0.000  0.000  0.000  0.000  0.000  0.000  0.000
   29  0.000  0.000  0.000  0.000  0.000  0.000  0.000  0.000  0.000  0.000  0.000  0.000  0.000  0.000  0.000  0.000  0.000
   30  0.000  0.000  0.000  0.000  0.000  0.000  0.000  0.000  0.000  0.000  0.000  0.000  0.000  0.000  0.000  0.000  0.000
   31  0.000  0.000  0.000  0.000  0.000  0.000  0.000  0.000  0.000  0.000  0.000  0.000  0.000  0.000  0.000  0.000  0.000
   32  0.000  0.000  0.000  0.000  0.000  0.000  0.000  0.000  0.000  0.000  0.000  0.000  0.000  0.000  0.000  0.000  0.000
   33  0.000  0.000  0.000  0.000  0.000  0.000  0.000  0.000  0.000  0.000  0.000  0.000  0.000  0.000  0.000  0.000  0.000
   34  0.000  0.000  0.000  0.000  0.000  0.000  0.000  0.000  0.000  0.000  0.000  0.000  0.000  0.000  0.000  0.000  0.000
   35  0.000  0.000  0.000  0.000  0.001  0.000  0.000  0.000  0.000  0.000  0.000  0.000  0.000  0.000  0.000  0.000  0.001
   36  0.000  0.000  0.000  0.000  0.247  0.000  0.000  0.000  0.000  0.000  0.000  0.000  0.000  0.000  0.000  0.000  0.248
   37  0.000  0.000  0.000  0.000  0.208  0.000  0.000  0.027  0.000  0.000  0.000  0.000  0.000  0.000  0.000  0.000  0.234
   38  0.000  0.000  0.000  0.000  0.208  0.000  0.000  0.027  0.000  0.000  0.000  0.000  0.000  0.000  0.000  0.000  0.234
   39  0.000  0.000  0.000  0.000  0.001  0.000  0.000  0.000  0.000  0.000  0.000  0.000  0.000  0.000  0.000  0.000  0.001
   40  0.000  0.000  0.000  0.000  0.247  0.000  0.000  0.000  0.000  0.000  0.000  0.000  0.000  0.000  0.000  0.000  0.248
tot    0.000  0.000  0.000  0.000  0.912  0.000  0.000  0.053  0.000  0.000  0.000  0.000  0.000  0.000  0.000  0.000  0.966
```

In LAK, on a 6×4×2 mesh, the highest filled level is at 2.0927 eV. The settings and the last cycles are below, and then, as a sample of VASP's projections, those of the highest filled band at the first k-point. The atoms are 26 F, 6 Dy, 8 Au, in that order.

```
ENCUT = 500
ISMEAR = 0
SIGMA = 0.03
METAGGA = LAK
LORBIT = 1
RWIGS = 0.85 1.45 1.36

       N       E                     dE             d eps       ncg     rms          rms(c)
DAV:   8     0.603586999472E+03   -0.64240E-04   -0.30169E-04 14064   0.123E-01    0.456E-02
DAV:   9     0.603587012185E+03    0.12713E-04   -0.35750E-05  7760   0.876E-02
   1 F= 0.60358701E+03 E0= 0.60358705E+03  d E =-.816776E-04

band   194 # energy    1.97963219 # occ.  2.00000000
ion      s     py     pz     px    dxy    dyz    dz2    dxz  x2-y2  fy3x2   fxyz   fyz2    fz3   fxz2   fzx2    fx3    tot
    1  0.000  0.000  0.000  0.000  0.000  0.000  0.000  0.000  0.000  0.000  0.000  0.000  0.000  0.000  0.000  0.000  0.000
    2  0.000  0.000  0.000  0.000  0.000  0.000  0.000  0.000  0.000  0.000  0.000  0.000  0.000  0.000  0.000  0.000  0.000
    3  0.000  0.000  0.000  0.000  0.000  0.000  0.000  0.000  0.000  0.000  0.000  0.000  0.000  0.000  0.000  0.000  0.000
    4  0.000  0.000  0.000  0.000  0.000  0.000  0.000  0.000  0.000  0.000  0.000  0.000  0.000  0.000  0.000  0.000  0.000
    5  0.000  0.000  0.000  0.000  0.000  0.000  0.000  0.000  0.000  0.000  0.000  0.000  0.000  0.000  0.000  0.000  0.000
    6  0.000  0.000  0.000  0.000  0.000  0.000  0.000  0.000  0.000  0.000  0.000  0.000  0.000  0.000  0.000  0.000  0.000
    7  0.000  0.000  0.000  0.000  0.000  0.000  0.000  0.000  0.000  0.000  0.000  0.000  0.000  0.000  0.000  0.000  0.000
    8  0.000  0.000  0.000  0.000  0.000  0.000  0.000  0.000  0.000  0.000  0.000  0.000  0.000  0.000  0.000  0.000  0.000
    9  0.000  0.000  0.000  0.000  0.000  0.000  0.000  0.000  0.000  0.000  0.000  0.000  0.000  0.000  0.000  0.000  0.000
   10  0.000  0.000  0.000  0.000  0.000  0.000  0.000  0.000  0.000  0.000  0.000  0.000  0.000  0.000  0.000  0.000  0.000
   11  0.000  0.000  0.000  0.000  0.000  0.000  0.000  0.000  0.000  0.000  0.000  0.000  0.000  0.000  0.000  0.000  0.000
   12  0.000  0.000  0.000  0.000  0.000  0.000  0.000  0.000  0.000  0.000  0.000  0.000  0.000  0.000  0.000  0.000  0.000
   13  0.000  0.000  0.000  0.000  0.000  0.000  0.000  0.000  0.000  0.000  0.000  0.000  0.000  0.000  0.000  0.000  0.000
   14  0.000  0.000  0.000  0.000  0.000  0.000  0.000  0.000  0.000  0.000  0.000  0.000  0.000  0.000  0.000  0.000  0.000
   15  0.000  0.000  0.000  0.000  0.000  0.000  0.000  0.000  0.000  0.000  0.000  0.000  0.000  0.000  0.000  0.000  0.000
   16  0.000  0.000  0.000  0.000  0.000  0.000  0.000  0.000  0.000  0.000  0.000  0.000  0.000  0.000  0.000  0.000  0.000
   17  0.000  0.000  0.000  0.000  0.000  0.000  0.000  0.000  0.000  0.000  0.000  0.000  0.000  0.000  0.000  0.000  0.000
   18  0.000  0.000  0.000  0.000  0.000  0.000  0.000  0.000  0.000  0.000  0.000  0.000  0.000  0.000  0.000  0.000  0.000
   19  0.000  0.000  0.000  0.000  0.000  0.000  0.000  0.000  0.000  0.000  0.000  0.000  0.000  0.000  0.000  0.000  0.000
   20  0.000  0.000  0.000  0.000  0.000  0.000  0.000  0.000  0.000  0.000  0.000  0.000  0.000  0.000  0.000  0.000  0.000
   21  0.000  0.000  0.000  0.000  0.000  0.000  0.000  0.000  0.000  0.000  0.000  0.000  0.000  0.000  0.000  0.000  0.000
   22  0.000  0.000  0.000  0.000  0.000  0.000  0.000  0.000  0.000  0.000  0.000  0.000  0.000  0.000  0.000  0.000  0.000
   23  0.000  0.000  0.000  0.000  0.000  0.000  0.000  0.000  0.000  0.000  0.000  0.000  0.000  0.000  0.000  0.000  0.000
   24  0.000  0.000  0.000  0.000  0.000  0.000  0.000  0.000  0.000  0.000  0.000  0.000  0.000  0.000  0.000  0.000  0.000
   25  0.000  0.000  0.000  0.000  0.000  0.000  0.000  0.000  0.000  0.000  0.000  0.000  0.000  0.000  0.000  0.000  0.000
   26  0.000  0.000  0.000  0.000  0.000  0.000  0.000  0.000  0.000  0.000  0.000  0.000  0.000  0.000  0.000  0.000  0.000
   27  0.000  0.000  0.000  0.000  0.000  0.000  0.000  0.000  0.000  0.000  0.000  0.000  0.000  0.000  0.000  0.000  0.000
   28  0.000  0.000  0.000  0.000  0.000  0.000  0.000  0.000  0.000  0.000  0.000  0.000  0.000  0.000  0.000  0.000  0.000
   29  0.000  0.000  0.000  0.000  0.000  0.000  0.000  0.000  0.000  0.000  0.000  0.000  0.000  0.000  0.000  0.000  0.000
   30  0.000  0.000  0.000  0.000  0.000  0.000  0.000  0.000  0.000  0.000  0.000  0.000  0.000  0.000  0.000  0.000  0.000
   31  0.000  0.000  0.000  0.000  0.000  0.000  0.000  0.000  0.000  0.000  0.000  0.000  0.000  0.000  0.000  0.000  0.000
   32  0.000  0.000  0.000  0.000  0.000  0.000  0.000  0.000  0.000  0.000  0.000  0.000  0.000  0.000  0.000  0.000  0.000
   33  0.000  0.000  0.000  0.000  0.000  0.000  0.000  0.000  0.000  0.000  0.000  0.000  0.000  0.000  0.000  0.000  0.000
   34  0.000  0.000  0.000  0.000  0.000  0.000  0.000  0.000  0.000  0.000  0.000  0.000  0.000  0.000  0.000  0.000  0.000
   35  0.000  0.000  0.000  0.000  0.001  0.000  0.000  0.000  0.000  0.000  0.000  0.000  0.000  0.000  0.000  0.000  0.001
   36  0.000  0.000  0.000  0.000  0.247  0.000  0.000  0.000  0.000  0.000  0.000  0.000  0.000  0.000  0.000  0.000  0.247
   37  0.000  0.000  0.000  0.000  0.208  0.000  0.000  0.026  0.000  0.000  0.000  0.000  0.000  0.000  0.000  0.000  0.234
   38  0.000  0.000  0.000  0.000  0.208  0.000  0.000  0.026  0.000  0.000  0.000  0.000  0.000  0.000  0.000  0.000  0.234
   39  0.000  0.000  0.000  0.000  0.001  0.000  0.000  0.000  0.000  0.000  0.000  0.000  0.000  0.000  0.000  0.000  0.001
   40  0.000  0.000  0.000  0.000  0.247  0.000  0.000  0.000  0.000  0.000  0.000  0.000  0.000  0.000  0.000  0.000  0.247
tot    0.000  0.000  0.000  0.000  0.913  0.000  0.000  0.052  0.000  0.000  0.000  0.000  0.000  0.000  0.000  0.000  0.966
```

The filled states of r²SCAN, per eV and atom, summed from VASP's projections with a Gaussian of standard deviation 0.15 eV, and the two spectra in barns per eV and atom, are below. Rows with next to no filled states are left out.

| Binding energy (eV) | F s | F p | Dy s | Dy p | Dy d | Dy f | Au s | Au p | Au d | At 1.5 keV | At 6 keV |
| --- | --- | --- | --- | --- | --- | --- | --- | --- | --- | --- | --- |
| -0.2 | 0.000 | 0.000 | 0.000 | 0.000 | 0.000 | 0.000 | 0.001 | 0.000 | 0.004 | 34.7 | 1.33 |
| 0.0 | 0.000 | 0.002 | 0.000 | 0.000 | 0.000 | 0.000 | 0.002 | 0.002 | 0.019 | 116 | 4.39 |
| 0.2 | 0.000 | 0.006 | 0.000 | 0.000 | 0.000 | 0.000 | 0.004 | 0.002 | 0.075 | 291 | 10.9 |
| 0.4 | 0.000 | 0.018 | 0.000 | 0.000 | 0.000 | 0.000 | 0.007 | 0.003 | 0.209 | 527 | 19.6 |
| 0.6 | 0.000 | 0.035 | 0.000 | 0.000 | 0.000 | 0.000 | 0.012 | 0.005 | 0.274 | 723 | 26.8 |
| 0.8 | 0.000 | 0.061 | 0.000 | 0.000 | 0.000 | 0.000 | 0.012 | 0.005 | 0.290 | 863 | 31.7 |
| 1.0 | 0.000 | 0.184 | 0.000 | 0.000 | 0.001 | 0.000 | 0.012 | 0.004 | 0.336 | 1030 | 37 |
| 1.2 | 0.001 | 0.551 | 0.000 | 0.001 | 0.003 | 0.001 | 0.014 | 0.004 | 0.409 | 1250 | 44.2 |
| 1.4 | 0.001 | 0.799 | 0.000 | 0.002 | 0.005 | 0.002 | 0.013 | 0.004 | 0.510 | 1470 | 51.5 |
| 1.6 | 0.001 | 0.726 | 0.000 | 0.003 | 0.005 | 0.002 | 0.012 | 0.004 | 0.566 | 1570 | 55 |
| 1.8 | 0.001 | 0.597 | 0.000 | 0.004 | 0.006 | 0.002 | 0.012 | 0.005 | 0.510 | 1510 | 53.2 |
| 2.0 | 0.001 | 0.602 | 0.001 | 0.006 | 0.008 | 0.003 | 0.013 | 0.005 | 0.451 | 1370 | 48.1 |
| 2.2 | 0.001 | 0.627 | 0.001 | 0.009 | 0.012 | 0.004 | 0.012 | 0.006 | 0.381 | 1210 | 42.4 |
| 2.4 | 0.001 | 0.689 | 0.001 | 0.013 | 0.018 | 0.005 | 0.009 | 0.005 | 0.309 | 1100 | 38 |
| 2.6 | 0.002 | 0.799 | 0.002 | 0.016 | 0.026 | 0.006 | 0.010 | 0.006 | 0.316 | 1040 | 35.6 |
| 2.8 | 0.002 | 0.786 | 0.002 | 0.014 | 0.029 | 0.006 | 0.010 | 0.006 | 0.284 | 984 | 33.4 |
| 3.0 | 0.002 | 0.751 | 0.003 | 0.011 | 0.028 | 0.005 | 0.008 | 0.007 | 0.259 | 918 | 31.1 |
| 3.2 | 0.002 | 0.698 | 0.004 | 0.009 | 0.026 | 0.004 | 0.008 | 0.007 | 0.248 | 861 | 29.1 |
| 3.4 | 0.002 | 0.617 | 0.004 | 0.008 | 0.023 | 0.004 | 0.008 | 0.007 | 0.228 | 825 | 28 |
| 3.6 | 0.002 | 0.634 | 0.004 | 0.009 | 0.023 | 0.003 | 0.008 | 0.007 | 0.237 | 822 | 28.1 |
| 3.8 | 0.002 | 0.582 | 0.004 | 0.009 | 0.022 | 0.003 | 0.009 | 0.007 | 0.249 | 832 | 28.7 |
| 4.0 | 0.002 | 0.530 | 0.004 | 0.008 | 0.023 | 0.002 | 0.009 | 0.008 | 0.254 | 825 | 28.6 |
| 4.2 | 0.002 | 0.530 | 0.005 | 0.009 | 0.027 | 0.002 | 0.009 | 0.008 | 0.232 | 784 | 27.2 |
| 4.4 | 0.001 | 0.512 | 0.006 | 0.008 | 0.027 | 0.002 | 0.010 | 0.009 | 0.205 | 723 | 25.1 |
| 4.6 | 0.002 | 0.500 | 0.007 | 0.006 | 0.025 | 0.001 | 0.011 | 0.013 | 0.183 | 659 | 23 |
| 4.8 | 0.001 | 0.449 | 0.007 | 0.004 | 0.019 | 0.001 | 0.013 | 0.015 | 0.170 | 592 | 20.9 |
| 5.0 | 0.001 | 0.371 | 0.005 | 0.002 | 0.012 | 0.000 | 0.014 | 0.017 | 0.146 | 520 | 18.5 |
| 5.2 | 0.001 | 0.229 | 0.002 | 0.001 | 0.005 | 0.000 | 0.012 | 0.010 | 0.126 | 467 | 16.8 |
| 5.4 | 0.000 | 0.191 | 0.001 | 0.001 | 0.003 | 0.000 | 0.010 | 0.005 | 0.157 | 432 | 15.7 |
| 5.6 | 0.000 | 0.151 | 0.001 | 0.001 | 0.002 | 0.000 | 0.015 | 0.005 | 0.131 | 360 | 13.2 |
| 5.8 | 0.000 | 0.059 | 0.000 | 0.000 | 0.001 | 0.000 | 0.014 | 0.003 | 0.060 | 259 | 9.73 |
| 6.0 | 0.000 | 0.034 | 0.000 | 0.000 | 0.000 | 0.000 | 0.011 | 0.002 | 0.047 | 219 | 8.3 |
| 6.2 | 0.000 | 0.079 | 0.000 | 0.000 | 0.001 | 0.000 | 0.013 | 0.002 | 0.097 | 239 | 9.01 |
| 6.4 | 0.001 | 0.080 | 0.000 | 0.000 | 0.000 | 0.000 | 0.015 | 0.001 | 0.088 | 233 | 8.79 |
| 6.6 | 0.002 | 0.064 | 0.000 | 0.000 | 0.000 | 0.000 | 0.019 | 0.001 | 0.044 | 188 | 7.19 |
| 6.8 | 0.003 | 0.095 | 0.000 | 0.000 | 0.001 | 0.000 | 0.022 | 0.001 | 0.039 | 155 | 5.99 |
| 7.0 | 0.003 | 0.087 | 0.000 | 0.000 | 0.001 | 0.000 | 0.020 | 0.001 | 0.036 | 149 | 5.65 |
| 7.2 | 0.002 | 0.059 | 0.000 | 0.000 | 0.000 | 0.000 | 0.009 | 0.000 | 0.043 | 167 | 6.11 |
| 7.4 | 0.003 | 0.088 | 0.000 | 0.000 | 0.000 | 0.000 | 0.003 | 0.000 | 0.078 | 185 | 6.58 |
| 7.6 | 0.002 | 0.074 | 0.000 | 0.000 | 0.000 | 0.000 | 0.002 | 0.000 | 0.063 | 154 | 5.42 |
| 7.8 | 0.001 | 0.022 | 0.000 | 0.000 | 0.000 | 0.000 | 0.001 | 0.000 | 0.018 | 83.1 | 2.92 |
| 8.0 | 0.000 | 0.002 | 0.000 | 0.000 | 0.000 | 0.000 | 0.000 | 0.000 | 0.001 | 27.5 | 0.963 |
| 18.8 | 0.000 | 0.000 | 0.000 | 0.001 | 0.000 | 0.000 | 0.000 | 0.000 | 0.000 | 33.1 | 1.66 |
| 19.0 | 0.007 | 0.000 | 0.000 | 0.018 | 0.000 | 0.000 | 0.000 | 0.000 | 0.000 | 133 | 6.7 |
| 19.2 | 0.047 | 0.000 | 0.000 | 0.119 | 0.000 | 0.000 | 0.000 | 0.000 | 0.000 | 330 | 16.6 |
| 19.4 | 0.100 | 0.001 | 0.000 | 0.260 | 0.001 | 0.000 | 0.000 | 0.000 | 0.000 | 537 | 27.1 |
| 19.6 | 0.099 | 0.001 | 0.000 | 0.272 | 0.001 | 0.000 | 0.000 | 0.000 | 0.000 | 644 | 32.7 |
| 19.8 | 0.090 | 0.002 | 0.000 | 0.267 | 0.001 | 0.000 | 0.000 | 0.000 | 0.000 | 675 | 34.6 |
| 20.0 | 0.093 | 0.002 | 0.000 | 0.294 | 0.001 | 0.000 | 0.000 | 0.000 | 0.000 | 696 | 36.1 |
| 20.2 | 0.080 | 0.002 | 0.000 | 0.287 | 0.001 | 0.000 | 0.000 | 0.000 | 0.000 | 746 | 39.4 |
| 20.4 | 0.077 | 0.003 | 0.000 | 0.359 | 0.001 | 0.000 | 0.000 | 0.000 | 0.000 | 868 | 47 |
| 20.6 | 0.076 | 0.005 | 0.000 | 0.519 | 0.001 | 0.000 | 0.000 | 0.000 | 0.000 | 1000 | 55.6 |
| 20.8 | 0.051 | 0.006 | 0.000 | 0.564 | 0.000 | 0.000 | 0.000 | 0.000 | 0.000 | 981 | 55.3 |
| 21.0 | 0.022 | 0.004 | 0.000 | 0.396 | 0.000 | 0.000 | 0.000 | 0.000 | 0.000 | 715 | 40.8 |
| 21.2 | 0.005 | 0.001 | 0.000 | 0.108 | 0.000 | 0.000 | 0.000 | 0.000 | 0.000 | 355 | 20.4 |
| 21.4 | 0.000 | 0.000 | 0.000 | 0.007 | 0.000 | 0.000 | 0.000 | 0.000 | 0.000 | 112 | 6.44 |
| 21.8 | 0.004 | 0.000 | 0.000 | 0.000 | 0.000 | 0.000 | 0.000 | 0.000 | 0.000 | 72.4 | 1.94 |
| 22.0 | 0.077 | 0.000 | 0.000 | 0.008 | 0.001 | 0.000 | 0.000 | 0.000 | 0.000 | 224 | 5.85 |
| 22.2 | 0.294 | 0.000 | 0.001 | 0.034 | 0.003 | 0.001 | 0.000 | 0.000 | 0.000 | 441 | 11.7 |
| 22.4 | 0.363 | 0.000 | 0.001 | 0.049 | 0.004 | 0.001 | 0.000 | 0.000 | 0.000 | 605 | 16.4 |
| 22.6 | 0.378 | 0.000 | 0.001 | 0.064 | 0.004 | 0.001 | 0.000 | 0.000 | 0.000 | 663 | 18.6 |
| 22.8 | 0.333 | 0.001 | 0.001 | 0.072 | 0.003 | 0.001 | 0.000 | 0.000 | 0.000 | 650 | 18.9 |
| 23.0 | 0.274 | 0.001 | 0.000 | 0.067 | 0.002 | 0.001 | 0.000 | 0.000 | 0.000 | 644 | 19.2 |
| 23.2 | 0.346 | 0.001 | 0.000 | 0.089 | 0.002 | 0.000 | 0.000 | 0.001 | 0.001 | 701 | 21.1 |
| 23.4 | 0.390 | 0.001 | 0.001 | 0.088 | 0.001 | 0.000 | 0.000 | 0.003 | 0.001 | 798 | 23.5 |
| 23.6 | 0.468 | 0.001 | 0.001 | 0.081 | 0.001 | 0.000 | 0.001 | 0.004 | 0.003 | 910 | 26.2 |
| 23.8 | 0.573 | 0.001 | 0.001 | 0.098 | 0.001 | 0.000 | 0.002 | 0.003 | 0.008 | 979 | 27.8 |
| 24.0 | 0.527 | 0.001 | 0.001 | 0.093 | 0.001 | 0.000 | 0.002 | 0.003 | 0.005 | 894 | 25.1 |
| 24.2 | 0.359 | 0.001 | 0.000 | 0.043 | 0.000 | 0.000 | 0.003 | 0.002 | 0.004 | 650 | 17.8 |
| 24.4 | 0.186 | 0.001 | 0.000 | 0.011 | 0.000 | 0.000 | 0.003 | 0.000 | 0.003 | 362 | 9.5 |
| 24.6 | 0.033 | 0.000 | 0.000 | 0.001 | 0.000 | 0.000 | 0.001 | 0.000 | 0.001 | 144 | 3.64 |
| 24.8 | 0.001 | 0.000 | 0.000 | 0.000 | 0.000 | 0.000 | 0.000 | 0.000 | 0.000 | 36.9 | 0.913 |

The peaks at 1.5 keV are below. A peak's place in LAK is the energy that has the same share of the electrons above it.

| Phase | Binding energy (eV) | In LAK (eV) | Height (b/eV per atom) | Made of |
| --- | --- | --- | --- | --- |
| S1 | 1.6 ± 0.1 | 1.7 | 1570 | Au d 91% |
| S1 | 20.7 ± 0.1 | 20.8 | 1020 | Dy p 91% |
| S1 | 23.8 ± 0.7 | 24.5 | 979 | F s 80%, Dy p 17% |
